# Searches of neighbouring compositions: Lu2Cr3I12F3

DFT here is VASP in r²SCAN+rVV10. “The potential” is a learned interatomic potential.

Lu3I2F7, as DFT relaxed it:
C2/m; a 28.637, b 3.999, c 4.258, α 90.0, β 97.1, γ 90.0
Lu 4i 0.116 0.000 0.616
Lu 2d 0.000 0.500 0.500
I 4i 0.305 0.000 0.295
F 4i 0.462 0.500 0.379
F 2b 0.000 0.500 0.000
F 4i 0.081 0.500 0.525
F 4i 0.109 0.000 0.110
Lu has 7 or 8 I/F at 2.13–2.99 Å.

The relaxation of Lu3I2F7 on the coarser k-mesh, printed by the script:
step   energy/eV  volume/Å³  force/(eV/Å)  pressure/GPa  cycles
   1  -224.93437    238.383        0.2134         1.232      12
   2  -224.93575    243.166        0.1923          0.75      16
   3  -224.95246    241.721        0.0151        -0.154      18
   4  -224.95275    241.432        0.0121         0.139      12
   5  -224.95211    242.344        0.0135         0.015      15
   6  -224.95277    241.958        0.0084        -0.046      15

VASP's OSZICAR for Lu3I2F7, on the final 6×6×2 k-mesh:
       N       E                     dE             d eps       ncg     rms          rms(c)
DAV:   1    -0.224885880991E+03   -0.22489E+03   -0.21890E+00  7384   0.277E+01    0.152E+00
DAV:   2    -0.224949277639E+03   -0.63397E-01   -0.81777E-01 10376   0.119E+01    0.127E+00
DAV:   3    -0.224960812956E+03   -0.11535E-01   -0.13029E-01  9472   0.251E+00    0.821E-01
DAV:   4    -0.224963625813E+03   -0.28129E-02   -0.14679E-02  9488   0.315E+00    0.146E-01
DAV:   5    -0.224964031082E+03   -0.40527E-03   -0.79035E-03  9904   0.149E+00    0.131E-01
DAV:   6    -0.224964434252E+03   -0.40317E-03   -0.34569E-03  9984   0.303E-01    0.106E-01
DAV:   7    -0.224964679771E+03   -0.24552E-03   -0.22642E-04  9344   0.443E-01    0.712E-02
DAV:   8    -0.224964915010E+03   -0.23524E-03   -0.18315E-04  9928   0.407E-01    0.444E-02
DAV:   9    -0.224964856454E+03    0.58557E-04   -0.12920E-04  8776   0.242E-01    0.215E-02
DAV:  10    -0.224964865876E+03   -0.94225E-05   -0.96701E-05  9912   0.731E-02    0.114E-02
DAV:  11    -0.224964857696E+03    0.81803E-05   -0.94270E-06  5352   0.449E-02    0.849E-03
DAV:  12    -0.224964833620E+03    0.24075E-04   -0.94445E-06  7088   0.105E-01    0.323E-03
DAV:  13    -0.224964833895E+03   -0.27502E-06   -0.11166E-05  5512   0.364E-02
   1 F= -.22496483E+03 E0= -.22496483E+03  d E =-.624574E-28

Lu3I4F5, as DFT relaxed it:
P2/m; a 8.044, b 4.262, c 10.141, α 90.0, β 102.5, γ 90.0
Lu 1f 0.000 0.500 0.500
Lu 2n 0.224 0.500 0.919
I 2m 0.246 0.000 0.469
I 2n 0.544 0.500 0.808
F 2m 0.795 0.000 0.086
F 2n 0.909 0.500 0.287
F 1b 0.000 0.500 0.000
Lu has 6 I/F at 2.13–3.03 Å.

The relaxation of Lu3I4F5 on the coarser k-mesh, printed by the script:
step   energy/eV  volume/Å³  force/(eV/Å)  pressure/GPa  cycles
   1  -260.16769    333.767        0.2587         0.899      13
   2   -260.1776    340.483        0.2329         0.249      17
   3  -260.18799    339.422        0.0089        -0.071      15

VASP's OSZICAR for Lu3I4F5, on the final 6×3×3 k-mesh:
       N       E                     dE             d eps       ncg     rms          rms(c)
DAV:   1    -0.260143159128E+03   -0.26014E+03   -0.23164E+00  4024   0.219E+01    0.212E+00
DAV:   2    -0.260192802477E+03   -0.49643E-01   -0.68561E-01  5840   0.840E+00    0.174E+00
DAV:   3    -0.260200117271E+03   -0.73148E-02   -0.11272E-01  5744   0.342E+00    0.938E-01
DAV:   4    -0.260203668318E+03   -0.35510E-02   -0.22352E-02  5800   0.154E+00    0.199E-01
DAV:   5    -0.260203799944E+03   -0.13163E-03   -0.79350E-03  5200   0.848E-01    0.184E-01
DAV:   6    -0.260204085955E+03   -0.28601E-03   -0.23343E-03  4848   0.255E-01    0.147E-01
DAV:   7    -0.260204373773E+03   -0.28782E-03   -0.31877E-04  5720   0.170E-01    0.513E-02
DAV:   8    -0.260204353800E+03    0.19973E-04   -0.75192E-05  5672   0.146E-01    0.315E-02
DAV:   9    -0.260204383564E+03   -0.29764E-04   -0.16255E-05  3600   0.115E-01    0.139E-02
DAV:  10    -0.260204379913E+03    0.36510E-05   -0.21388E-05  4752   0.599E-02    0.693E-03
DAV:  11    -0.260204375220E+03    0.46929E-05   -0.18883E-05  3384   0.240E-02    0.319E-03
DAV:  12    -0.260204376109E+03   -0.88956E-06   -0.97734E-07  2288   0.154E-02
   1 F= -.26020438E+03 E0= -.26020438E+03  d E =-.206701E-50

Lu2IF5, as DFT relaxed it:
P21/m; a 4.268, b 5.852, c 13.489, α 90.0, β 91.1, γ 90.0
Lu 2e 0.005 0.250 0.157
Lu 2e 0.994 0.750 0.385
I 2e 0.823 0.250 0.931
F 2e 0.505 0.250 0.165
F 4f 0.989 0.484 0.276
F 2e 0.494 0.750 0.383
F 2c 0.000 0.500 0.500
Lu has 6 or 7 I/F at 2.11–3.24 Å.

The relaxation of Lu2IF5 on the coarser k-mesh, printed by the script:
step   energy/eV  volume/Å³  force/(eV/Å)  pressure/GPa  cycles
   1  -287.21758    332.839        0.3561         1.298      16
   2   -287.2263    339.536        0.3211         0.005      18
   3  -287.24749    337.034        0.0192         0.258      16
   4  -287.24714    338.358        0.0162        -0.326      13
   5   -287.2476    337.762        0.0173         -0.24      16
   6  -287.24658    336.029        0.0472         0.083      20
   7  -287.24804    336.813        0.0034         -0.07      20

VASP's OSZICAR for Lu2IF5, on the final 6×4×2 k-mesh:
       N       E                     dE             d eps       ncg     rms          rms(c)
DAV:   1    -0.287240869916E+03   -0.28724E+03   -0.31006E+00  6720   0.123E+01    0.175E+00
DAV:   2    -0.287242937917E+03   -0.20680E-02   -0.45156E-01  8352   0.507E+00    0.136E+00
DAV:   3    -0.287244665059E+03   -0.17271E-02   -0.91418E-02  7864   0.372E+00    0.873E-01
DAV:   4    -0.287248826358E+03   -0.41613E-02   -0.29814E-02  9032   0.323E+00    0.335E-01
DAV:   5    -0.287251362657E+03   -0.25363E-02   -0.20291E-02  8704   0.104E+00    0.933E-02
DAV:   6    -0.287251970003E+03   -0.60735E-03   -0.52112E-03  8320   0.389E-01    0.975E-02
DAV:   7    -0.287252086234E+03   -0.11623E-03   -0.10731E-03  6864   0.164E-01    0.911E-02
DAV:   8    -0.287252320909E+03   -0.23468E-03   -0.81115E-04  6960   0.140E+00    0.719E-02
DAV:   9    -0.287252560619E+03   -0.23971E-03   -0.38361E-04  8416   0.242E-01    0.836E-02
DAV:  10    -0.287252506777E+03    0.53842E-04   -0.19571E-04  8064   0.417E-01    0.587E-02
DAV:  11    -0.287252664825E+03   -0.15805E-03   -0.80100E-05  6648   0.948E-02    0.543E-02
DAV:  12    -0.287252637166E+03    0.27659E-04   -0.17068E-05  5384   0.139E-01    0.448E-02
DAV:  13    -0.287252617363E+03    0.19803E-04   -0.10535E-05  4752   0.123E-01    0.362E-02
DAV:  14    -0.287252581338E+03    0.36024E-04   -0.23541E-05  5512   0.202E-01    0.220E-02
DAV:  15    -0.287252549750E+03    0.31589E-04   -0.52051E-05  6872   0.281E-01    0.351E-03
DAV:  16    -0.287252544145E+03    0.56045E-05   -0.59885E-05  6232   0.719E-02    0.986E-03
DAV:  17    -0.287252547389E+03   -0.32434E-05   -0.28336E-05  4784   0.290E-02
   1 F= -.28725255E+03 E0= -.28725255E+03  d E =-.267694E-15

F, as DFT relaxed it:
C2/c; a 4.897, b 3.248, c 6.454, α 90.0, β 90.3, γ 90.0
F 8f 0.250 0.153 0.403
.

The relaxation of F on the coarser k-mesh, printed by the script:
step  energy/eV  volume/Å³  force/(eV/Å)  pressure/GPa  cycles
   1  -11.46921     64.891        0.2517         -0.49       9
   2  -11.47731     63.601        0.2609        -0.461      11
   3  -11.50383     59.038        0.2627        -0.284       9
   4  -11.52459     53.914        0.2438         0.162       8
   5  -11.52902     50.344        0.1375         0.698       9
   6  -11.53162     51.706        0.0215        -0.104      10
   7    -11.532     51.664        0.0271         -0.13      10
   8  -11.53315      51.13         0.053        -0.134       9
   9  -11.53276     50.848        0.0136         0.065       9
  10  -11.53375     51.375        0.0321          0.07       9
  11  -11.53367     51.364         0.029        -0.116      10
  12  -11.53381     51.331        0.0025        -0.001      10

VASP's OSZICAR for F, on the final 12×12×5 k-mesh:
       N       E                     dE             d eps       ncg     rms          rms(c)
DAV:   1    -0.115342276507E+02   -0.11534E+02   -0.59363E-01 11192   0.128E+01    0.487E-01
DAV:   2    -0.115349941301E+02   -0.76648E-03   -0.16588E-02 15028   0.133E+00    0.302E-01
DAV:   3    -0.115353210069E+02   -0.32688E-03   -0.26008E-03 15972   0.687E-01    0.821E-02
DAV:   4    -0.115352641374E+02    0.56870E-04   -0.61867E-05 18148   0.125E-01    0.510E-02
DAV:   5    -0.115352414338E+02    0.22704E-04   -0.94363E-05 17316   0.166E-01    0.502E-03
DAV:   6    -0.115352425618E+02   -0.11280E-05   -0.10299E-06  9624   0.115E-02
   1 F= -.11535243E+02 E0= -.11535243E+02  d E =-.145215E-12

Lu, as DFT relaxed it:
P63/mmc; a 3.496, b 3.496, c 5.422, α 90.0, β 90.0, γ 120.0
Lu 2c 0.333 0.667 0.250
Lu has 12 neighbours at 3.38–3.50 Å.

The relaxation of Lu on the coarser k-mesh, printed by the script:
step  energy/eV  volume/Å³  force/(eV/Å)  pressure/GPa  cycles
   1  -74.58983     56.435             0         0.731      13
   2    -74.591     57.571             0        -0.269      15
   3   -74.5978     57.058             0          0.09      15
   4    -74.602     57.383             0        -0.182      15

VASP's OSZICAR for Lu, on the final 11×11×6 k-mesh:
       N       E                     dE             d eps       ncg     rms          rms(c)
DAV:   1    -0.745993171599E+02   -0.74599E+02   -0.62791E-01  6480   0.549E+00    0.650E-01
DAV:   2    -0.745917055887E+02    0.76116E-02   -0.81157E-02  7328   0.283E+00    0.257E-01
DAV:   3    -0.745946853121E+02   -0.29797E-02   -0.49075E-03  6656   0.410E-01    0.202E-01
DAV:   4    -0.745975139877E+02   -0.28287E-02   -0.21083E-03  7832   0.236E-01    0.517E-02
DAV:   5    -0.745976615517E+02   -0.14756E-03   -0.10078E-04  6304   0.774E-02    0.224E-02
DAV:   6    -0.745976817059E+02   -0.20154E-04   -0.20460E-05  7520   0.267E-02    0.483E-03
DAV:   7    -0.745976603509E+02    0.21355E-04   -0.31594E-06  5480   0.883E-03    0.144E-03
DAV:   8    -0.745976599881E+02    0.36284E-06   -0.12015E-07  3464   0.268E-03
   1 F= -.74597660E+02 E0= -.74590228E+02  d E =-.148644E-01

I, as DFT relaxed it:
Cmce; a 7.376, b 4.563, c 9.778, α 90.0, β 90.0, γ 90.0
I 8f 0.500 0.161 0.621
I–I contacts of 2.78 Å.

The relaxation of I on the coarser k-mesh, printed by the script:
step  energy/eV  volume/Å³  force/(eV/Å)  pressure/GPa  cycles
   1  -97.02561    218.363         0.121        -0.394       8
   2  -97.04681    214.006        0.1216         -0.39       9
   3  -97.09899    205.434        0.1202        -0.416      10
   4  -97.15623    196.903        0.1203        -0.433      10
   5  -97.21611    188.415        0.1214        -0.426       9
   6  -97.27417    180.007        0.1251        -0.373       9
   7  -97.33072    171.963        0.1206        -0.273      10
   8  -97.36835    165.903        0.1195        -0.256       8
   9  -97.37217    163.013        0.0286         0.008       8
  10  -97.37344    164.538        0.0067        -0.024      11

VASP's OSZICAR for I, on the final 9×9×4 k-mesh:
       N       E                     dE             d eps       ncg     rms          rms(c)
DAV:   1    -0.973824004673E+02   -0.97382E+02   -0.98958E-01  4316   0.497E+00    0.273E+00
DAV:   2    -0.973774627556E+02    0.49377E-02   -0.34969E-02  5036   0.896E-01    0.187E+00
DAV:   3    -0.973753865153E+02    0.20762E-02   -0.12957E-02  4740   0.509E-01    0.263E-01
DAV:   4    -0.973751879128E+02    0.19860E-03   -0.17094E-03  4668   0.183E-01    0.103E-01
DAV:   5    -0.973752007901E+02   -0.12877E-04   -0.79639E-05  5388   0.409E-02    0.539E-02
DAV:   6    -0.973752127174E+02   -0.11927E-04   -0.14430E-05  5276   0.204E-02    0.160E-02
DAV:   7    -0.973752175551E+02   -0.48376E-05   -0.45677E-06  5092   0.990E-03    0.308E-03
DAV:   8    -0.973752176671E+02   -0.11204E-06   -0.25623E-07  2656   0.239E-03
   1 F= -.97375218E+02 E0= -.97375218E+02  d E =-.149102E-11

CrI2, as DFT relaxed it:
C2/m; a 7.567, b 3.941, c 7.470, α 90.0, β 115.2, γ 90.0
Cr 2a 0.000 0.000 0.000
I 4i 0.766 0.500 0.757
Cr has 6 I at 2.75–3.23 Å.

The relaxation of CrI2 on the coarser k-mesh, printed by the script:
step  energy/eV  volume/Å³  force/(eV/Å)  pressure/GPa  cycles
   1  -66.88526     113.39        0.0446        -0.703      21
   2  -66.89744    111.131        0.0517        -0.627      14
   3  -66.92292    105.214        0.0429        -0.342      13
   4  -66.92589      97.97        0.0362         0.424      14
   5  -66.93118    101.716        0.0078        -0.033      12
   6  -66.93192    100.824        0.0048         0.063      13

VASP's OSZICAR for CrI2, on the final 7×6×4 k-mesh:
       N       E                     dE             d eps       ncg     rms          rms(c)
DAV:   1     0.138499569692E+03    0.13850E+03   -0.13834E+04 15504   0.108E+03
DAV:   2    -0.625198436400E+02   -0.20102E+03   -0.18860E+03 15404   0.394E+02
DAV:   3    -0.755528263020E+02   -0.13033E+02   -0.12820E+02 16176   0.973E+01
DAV:   4    -0.757844498259E+02   -0.23162E+00   -0.23092E+00 14836   0.117E+01
DAV:   5    -0.758004947914E+02   -0.16045E-01   -0.16038E-01 15080   0.266E+00
DAV:   6    -0.758010495071E+02   -0.55472E-03   -0.55454E-03 15488   0.632E-01    0.131E+01
DAV:   7    -0.664587909174E+02    0.93423E+01   -0.70090E+00 13856   0.640E+01    0.835E+00
DAV:   8    -0.667905204544E+02   -0.33173E+00   -0.36366E-01 15852   0.113E+01    0.614E+00
DAV:   9    -0.669123793569E+02   -0.12186E+00   -0.11380E-01 15868   0.533E+00    0.332E+00
DAV:  10    -0.669230940986E+02   -0.10715E-01   -0.84215E-02 14456   0.632E+00    0.131E+00
DAV:  11    -0.669352432943E+02   -0.12149E-01   -0.89337E-03 15312   0.170E+00    0.368E-01
DAV:  12    -0.669353029626E+02   -0.59668E-04   -0.11365E-03 16248   0.618E-01    0.234E-01
DAV:  13    -0.669349617049E+02    0.34126E-03   -0.14543E-03 14800   0.621E-01    0.691E-02
DAV:  14    -0.669349686583E+02   -0.69534E-05   -0.15445E-04 14948   0.193E-01    0.492E-02
DAV:  15    -0.669349977288E+02   -0.29071E-04   -0.28095E-05 14768   0.664E-02    0.257E-02
DAV:  16    -0.669350092307E+02   -0.11502E-04   -0.71676E-06 12900   0.284E-02    0.150E-02
DAV:  17    -0.669350122858E+02   -0.30551E-05   -0.23062E-06 12208   0.161E-02    0.579E-03
DAV:  18    -0.669350140079E+02   -0.17221E-05   -0.64111E-07  7944   0.189E-02    0.176E-03
DAV:  19    -0.669350142316E+02   -0.22368E-06   -0.23838E-07  6132   0.793E-03
   1 F= -.66935014E+02 E0= -.66935014E+02  d E =-.539071E-12  mag=     4.0000

The lowest states of the two searches for LuF3, in the potential:
group  atoms  Å³/atom  meV/atom
Pnma      16    11.43       0.0
Pnma      16    11.43       0.0
P63/m      8    12.44      16.3
P63/m      8    12.44      16.3
Cmcm       8    11.22      34.1
Cmcm       8    11.22      34.1
P21/c     32    12.66      38.8
C2        32    13.74      40.0
P-1       16    13.56      40.6
P-1       16    13.55      40.6
P21/c     16    12.19      42.2
P1        16    13.24      43.3

The lowest of them:
Pnma; a 6.077, b 6.716, c 4.481, α 90.0, β 90.0, γ 90.0
Lu 4c 0.633 0.750 0.048
F 4c 0.471 0.750 0.611
F 8d 0.665 0.063 0.861
Lu has 8 F at 2.18–2.27 Å.

The lowest states of the two searches for LuI3, in the potential:
group  atoms  Å³/atom  meV/atom
R-3        8    40.30       0.0
R-3        8    40.32       0.0
P-31c     16    40.33       0.0
P-31c     16    40.33       0.0
C2        24    40.39       0.4
P1        24    40.38       0.4
P1        24    40.39       0.6
P-1       24    40.38       0.6
P-1       16    40.40       0.6
P-1       16    40.41       0.6
P312      24    40.34       0.7
P312      24    40.34       0.7

The lowest of them:
R-3; a 7.343, b 7.343, c 20.711, α 90.0, β 90.0, γ 120.0
Lu 6c 0.000 0.000 0.166
I 18f 0.677 0.010 0.250
Lu has 6 I at 2.96 Å.

The lowest states of the two searches for CrI3, in the potential:
group  atoms  Å³/atom  meV/atom
R-3        8    33.29       0.0
R-3        8    33.29       0.0
P-31c     16    33.30       0.1
P-31c     16    33.30       0.1
P-1       24    33.38       0.9
P-1       24    33.38       1.2
P1        24    33.38       1.2
C2/m       8    33.42       1.4
C2/m       8    33.42       1.4
C2/m      16    33.42       1.7
Cc        16    33.43       1.8
P312      24    33.44       2.3

The lowest of them:
R-3; a 6.836, b 6.836, c 19.739, α 90.0, β 90.0, γ 120.0
Cr 6c 0.667 0.333 0.167
I 18f 0.984 0.668 0.246
Cr has 6 I at 2.71–2.72 Å.

The lowest states of the two searches for Lu3I2F7, in the potential:
group  atoms  Å³/atom  meV/atom
C2/m      12    19.86       0.0
P1        48    19.71      28.7
Cmmm      24    24.29      31.0
P2/m      24    24.44      31.9
P21       24    20.10      33.3
C2/m      12    20.80      37.5
C2/m      12    21.39      37.8
C2/m      12    21.39      37.8
P-1       24    21.38      37.8
P1        24    20.35      39.4
P1        24    21.80      40.8
Pmn21     24    21.73      40.8

The lowest of them:
C2/m; a 28.523, b 3.979, c 4.234, α 90.0, β 97.2, γ 90.0
Lu 4i 0.117 0.000 0.613
Lu 2d 0.000 0.500 0.500
I 4i 0.305 0.000 0.297
F 4i 0.461 0.500 0.384
F 2b 0.000 0.500 0.000
F 4i 0.081 0.500 0.527
F 4i 0.110 0.000 0.108
Lu has 7 or 8 I/F at 2.12–2.98 Å.

The lowest states of the two searches for Lu2IF5, in the potential:
group  atoms  Å³/atom  meV/atom
P21/m     16    20.80       0.0
Cmcm      16    22.38       1.2
Cmcm      16    22.38       1.2
P-1       16    15.98       1.9
P-1       16    15.98       1.9
Amm2      32    22.38       2.2
Amm2       8    22.40       4.3
Cm         8    22.40       4.3
P1        32    22.42       4.8
P-1       48    20.59       5.4
Cc        16    22.46       5.5
Cc        16    22.43       5.7

The lowest of them:
P21/m; a 4.242, b 5.830, c 13.461, α 90.0, β 90.9, γ 90.0
Lu 2e 0.005 0.250 0.158
Lu 2e 0.994 0.750 0.386
I 2e 0.837 0.250 0.931
F 2e 0.505 0.250 0.164
F 4f 0.990 0.485 0.277
F 2e 0.494 0.750 0.383
F 2c 0.000 0.500 0.500
Lu has 6 or 7 I/F at 2.10–3.23 Å.

The lowest states of the two searches for Lu3I4F5, in the potential:
group  atoms  Å³/atom  meV/atom
P2/m      12    27.81       0.0
P21/m     24    26.81      12.6
C2/m      48    25.47      16.3
P-1       24    26.19      20.1
Pm        24    26.74      20.2
P1        24    26.93      20.6
P1        24    25.71      21.5
Pm        24    25.98      21.7
Cm        12    26.88      22.9
Pm        12    30.22      24.4
Cm        24    25.72      25.6
P1        24    25.72      27.8

The lowest of them:
P2/m; a 7.988, b 4.234, c 10.096, α 90.0, β 102.2, γ 90.0
Lu 1f 0.000 0.500 0.500
Lu 2n 0.222 0.500 0.917
I 2m 0.249 0.000 0.472
I 2n 0.547 0.500 0.809
F 2m 0.794 0.000 0.088
F 2n 0.912 0.500 0.287
F 1b 0.000 0.500 0.000
Lu has 6 I/F at 2.11–3.01 Å.

The lowest states of the two searches for LuCrI4F2, in the potential:
group  atoms  Å³/atom  meV/atom
P1        32    29.65       0.0
Cm        16    29.79       0.2
P2/m      32    28.51       5.5
P2/m      16    28.61       5.6
Pmc21     16    28.21       5.6
Pm        16    28.59       6.6
P-1       32    31.38      23.3
P-1       32    31.28      23.4
P1        32    31.62      24.6
P-1       16    29.05      27.9
P1        32    28.99      29.2
P1        32    31.27      29.7

The lowest of them:
P1; a 7.452, b 8.133, c 15.877, α 97.4, β 96.1, γ 90.0
Lu 0.357 0.809 0.491
Lu 0.910 0.832 0.579
Lu 0.357 0.310 0.491
Lu 0.910 0.332 0.579
Cr 0.190 0.736 0.196
Cr 0.853 0.162 0.901
Cr 0.190 0.236 0.196
Cr 0.854 0.662 0.901
I 0.352 0.966 0.116
I 0.093 0.410 0.894
I 0.029 0.006 0.279
I 0.787 0.118 0.724
I 0.885 0.706 0.077
I 0.607 0.413 0.904
I 0.484 0.766 0.316
I 0.281 0.855 0.672
I 0.352 0.466 0.116
I 0.093 0.910 0.893
I 0.026 0.507 0.278
I 0.787 0.618 0.723
I 0.884 0.206 0.077
I 0.607 0.913 0.904
I 0.484 0.266 0.316
I 0.281 0.355 0.673
F 0.072 0.825 0.476
F 0.634 0.794 0.536
F 0.399 0.060 0.491
F 0.875 0.072 0.541
F 0.072 0.286 0.476
F 0.634 0.347 0.536
F 0.324 0.556 0.477
F 0.925 0.572 0.541
Lu has 6 or 7 I/F at 2.05–3.26 Å; Cr has 6 I at 2.71–2.79 Å.

The lowest states of the two searches for Lu3Cr2I9F6, in the potential:
group  atoms  Å³/atom  meV/atom
P1        40    29.42       0.0
P1        40    29.02       0.6
P1        40    29.29       4.7
P1        40    29.65       5.3
P1        40    29.18       5.3
P1        40    29.14       6.3
P1        40    29.84      20.2
P1        40    28.36      20.2
P1        40    28.89      21.4
P1        40    29.90      22.3
P1        40    29.41      22.8
P1        40    29.27      23.6

The lowest of them:
P1; a 6.726, b 6.914, c 25.374, α 85.7, β 89.6, γ 89.9
Lu 0.905 0.319 0.037
Lu 0.506 0.336 0.455
Lu 0.431 0.023 0.031
Lu 0.943 0.860 0.951
Lu 0.037 0.628 0.461
Lu 0.539 0.801 0.539
Cr 0.161 0.585 0.207
Cr 0.998 0.842 0.783
Cr 0.187 0.062 0.286
Cr 0.498 0.840 0.704
I 0.325 0.614 0.784
I 0.381 0.255 0.204
I 0.827 0.615 0.713
I 0.939 0.910 0.216
I 0.968 0.392 0.289
I 0.669 0.068 0.774
I 0.477 0.179 0.349
I 0.171 0.069 0.704
I 0.873 0.463 0.144
I 0.842 0.608 0.865
I 0.963 0.911 0.370
I 0.653 0.067 0.621
I 0.143 0.073 0.856
I 0.383 0.732 0.122
I 0.346 0.602 0.634
I 0.410 0.737 0.277
I 0.495 0.409 0.977
I 0.118 0.250 0.520
F 0.781 0.473 0.434
F 0.572 0.055 0.487
F 0.170 0.169 0.058
F 0.961 0.597 0.000
F 0.303 0.544 0.423
F 0.551 0.509 0.518
F 0.700 0.109 0.068
F 0.940 0.152 0.972
F 0.652 0.889 0.984
F 0.259 0.781 0.502
F 0.228 0.882 0.985
F 0.836 0.760 0.512
Lu has 6 I/F at 2.09–3.19 Å; Cr has 6 I at 2.70–2.76 Å.
